# Phonons of F1-1 in DFT: Cs3K4Hg9Au2Cl27

Calculated with VASP (r²SCAN+rVV10) and phonopy.

## The displacements

| Run | Atom | Displacement (Å) | Energy above the undisplaced cell (meV) | Restoring force over displacement (eV/Å²) | Electronic steps |
| --- | --- | --- | --- | --- | --- |
| 1 | Cl 1 | 0.0200 −0.0001 0.0001 | 0.86 | 1.850 | 11 |
| 2 | Cl 1 | −0.0007 0.0200 −0.0000 | 0.92 | 3.127 | 10 |
| 3 | Cl 1 | −0.0026 −0.0041 0.0194 | 0.29 | 2.498 | 10 |
| 4 | Cl 2 | 0.0200 −0.0001 0.0001 | 0.29 | 1.826 | 11 |
| 5 | Cl 2 | −0.0007 0.0200 −0.0000 | 0.49 | 2.858 | 10 |
| 6 | Cl 2 | −0.0026 −0.0041 0.0194 | 0.82 | 3.197 | 10 |
| 7 | Cl 3 | 0.0200 −0.0001 0.0001 | 1.22 | 4.998 | 10 |
| 8 | Cl 3 | −0.0007 0.0200 −0.0000 | 1.47 | 7.338 | 10 |
| 9 | Cl 3 | −0.0026 −0.0041 0.0194 | 0.98 | 3.155 | 10 |
| 10 | Cl 4 | 0.0200 −0.0001 0.0001 | 0.77 | 6.795 | 10 |
| 11 | Cl 4 | −0.0007 0.0200 −0.0000 | 0.75 | 1.538 | 12 |
| 12 | Cl 4 | −0.0026 −0.0041 0.0194 | 0.36 | 3.781 | 10 |
| 13 | Cl 5 | 0.0200 −0.0001 0.0001 | 1.47 | 8.677 | 10 |
| 14 | Cl 5 | −0.0007 0.0200 −0.0000 | 0.69 | 0.686 | 10 |
| 15 | Cl 5 | −0.0026 −0.0041 0.0194 | 0.36 | 3.122 | 12 |
| 16 | Cl 6 | 0.0200 −0.0001 0.0001 | 1.28 | 5.161 | 10 |
| 17 | Cl 6 | −0.0007 0.0200 −0.0000 | 0.96 | 6.855 | 11 |
| 18 | Cl 6 | −0.0026 −0.0041 0.0194 | 1.15 | 2.687 | 10 |
| 19 | Cl 7 | 0.0200 −0.0001 0.0001 | 2.03 | 7.169 | 11 |
| 20 | Cl 7 | −0.0007 0.0200 −0.0000 | −0.24 | 1.593 | 10 |
| 21 | Cl 7 | −0.0026 −0.0041 0.0194 | 0.94 | 3.855 | 10 |
| 22 | Cl 8 | 0.0200 −0.0001 0.0001 | 1.45 | 6.390 | 11 |
| 23 | Cl 8 | −0.0007 0.0200 −0.0000 | 1.45 | 3.350 | 10 |
| 24 | Cl 8 | −0.0026 −0.0041 0.0194 | 1.11 | 3.873 | 11 |
| 25 | Cl 9 | 0.0200 −0.0001 0.0001 | 1.49 | 6.644 | 10 |
| 26 | Cl 9 | −0.0007 0.0200 −0.0000 | 0.75 | 2.365 | 10 |
| 27 | Cl 9 | −0.0026 −0.0041 0.0194 | 1.09 | 4.006 | 10 |
| 28 | Cl 10 | 0.0200 −0.0001 0.0001 | 1.45 | 7.421 | 10 |
| 29 | Cl 10 | −0.0007 0.0200 −0.0000 | 0.74 | 3.206 | 10 |
| 30 | Cl 10 | −0.0026 −0.0041 0.0194 | 0.53 | 3.559 | 10 |
| 31 | Cl 11 | 0.0200 −0.0001 0.0001 | 1.06 | 7.008 | 12 |
| 32 | Cl 11 | −0.0007 0.0200 −0.0000 | −0.02 | 2.294 | 10 |
| 33 | Cl 11 | −0.0026 −0.0041 0.0194 | 0.57 | 3.768 | 10 |
| 34 | Cl 12 | 0.0200 −0.0001 0.0001 | −0.16 | 1.982 | 11 |
| 35 | Cl 12 | −0.0007 0.0200 −0.0000 | 0.23 | 2.434 | 10 |
| 36 | Cl 12 | −0.0026 −0.0041 0.0194 | 0.90 | 2.493 | 10 |
| 37 | Cl 13 | 0.0200 −0.0001 0.0001 | 1.62 | 8.087 | 12 |
| 38 | Cl 13 | −0.0007 0.0200 −0.0000 | 1.00 | 2.168 | 11 |
| 39 | Cl 13 | −0.0026 −0.0041 0.0194 | 0.03 | 2.573 | 11 |
| 40 | Cl 14 | 0.0200 −0.0001 0.0001 | 0.82 | 11.980 | 11 |
| 41 | Cl 14 | −0.0007 0.0200 −0.0000 | 0.15 | 2.546 | 10 |
| 42 | Cl 14 | −0.0026 −0.0041 0.0194 | 0.20 | 1.121 | 10 |
| 43 | Cl 15 | 0.0200 −0.0001 0.0001 | 1.19 | 8.338 | 10 |
| 44 | Cl 15 | −0.0007 0.0200 −0.0000 | 0.37 | 1.434 | 10 |
| 45 | Cl 15 | −0.0026 −0.0041 0.0194 | 0.21 | 2.121 | 10 |
| 46 | Cl 16 | 0.0200 −0.0001 0.0001 | 3.54 | 10.854 | 10 |
| 47 | Cl 16 | −0.0007 0.0200 −0.0000 | 0.75 | 2.230 | 12 |
| 48 | Cl 16 | −0.0026 −0.0041 0.0194 | 0.41 | 1.244 | 10 |
| 49 | Cl 17 | 0.0200 −0.0001 0.0001 | 2.34 | 7.575 | 11 |
| 50 | Cl 17 | −0.0007 0.0200 −0.0000 | 0.54 | 2.102 | 11 |
| 51 | Cl 17 | −0.0026 −0.0041 0.0194 | 0.61 | 3.027 | 11 |
| 52 | Cl 18 | 0.0200 −0.0001 0.0001 | 1.97 | 7.060 | 10 |
| 53 | Cl 18 | −0.0007 0.0200 −0.0000 | −0.53 | 1.349 | 10 |
| 54 | Cl 18 | −0.0026 −0.0041 0.0194 | 1.09 | 3.629 | 10 |
| 55 | Cl 19 | 0.0200 −0.0001 0.0001 | −0.06 | 1.587 | 11 |
| 56 | Cl 19 | −0.0007 0.0200 −0.0000 | 0.47 | 3.068 | 11 |
| 57 | Cl 19 | −0.0026 −0.0041 0.0194 | 0.76 | 1.946 | 10 |
| 58 | Cl 20 | 0.0200 −0.0001 0.0001 | 0.72 | 5.585 | 10 |
| 59 | Cl 20 | −0.0007 0.0200 −0.0000 | 1.19 | 7.473 | 10 |
| 60 | Cl 20 | −0.0026 −0.0041 0.0194 | 0.08 | 2.507 | 10 |
| 61 | Cl 21 | 0.0200 −0.0001 0.0001 | 0.66 | 1.749 | 10 |
| 62 | Cl 21 | −0.0007 0.0200 −0.0000 | 0.71 | 2.660 | 10 |
| 63 | Cl 21 | −0.0026 −0.0041 0.0194 | 0.18 | 2.139 | 10 |
| 64 | Cl 22 | 0.0200 −0.0001 0.0001 | 1.07 | 9.041 | 10 |
| 65 | Cl 22 | −0.0007 0.0200 −0.0000 | 0.37 | 2.229 | 10 |
| 66 | Cl 22 | −0.0026 −0.0041 0.0194 | 0.59 | 2.958 | 10 |
| 67 | Cl 23 | 0.0200 −0.0001 0.0001 | 0.94 | 7.178 | 11 |
| 68 | Cl 23 | −0.0007 0.0200 −0.0000 | 1.15 | 1.571 | 10 |
| 69 | Cl 23 | −0.0026 −0.0041 0.0194 | 0.54 | 3.861 | 10 |
| 70 | Cl 24 | 0.0200 −0.0001 0.0001 | 0.91 | 4.781 | 12 |
| 71 | Cl 24 | −0.0007 0.0200 −0.0000 | 1.94 | 7.705 | 11 |
| 72 | Cl 24 | −0.0026 −0.0041 0.0194 | −0.14 | 3.382 | 10 |
| 73 | Cl 25 | 0.0200 −0.0001 0.0001 | 1.59 | 6.747 | 11 |
| 74 | Cl 25 | −0.0007 0.0200 −0.0000 | −0.18 | 1.462 | 10 |
| 75 | Cl 25 | −0.0026 −0.0041 0.0194 | 0.97 | 3.276 | 10 |
| 76 | Cl 26 | 0.0200 −0.0001 0.0001 | 1.58 | 7.396 | 10 |
| 77 | Cl 26 | −0.0007 0.0200 −0.0000 | −0.05 | 2.247 | 10 |
| 78 | Cl 26 | −0.0026 −0.0041 0.0194 | 0.95 | 2.675 | 11 |
| 79 | Cl 27 | 0.0200 −0.0001 0.0001 | 2.14 | 8.500 | 10 |
| 80 | Cl 27 | −0.0007 0.0200 −0.0000 | 0.27 | 2.327 | 10 |
| 81 | Cl 27 | −0.0026 −0.0041 0.0194 | 0.73 | 2.117 | 11 |
| 82 | K 28 | 0.0200 −0.0001 0.0001 | 0.34 | 1.650 | 11 |
| 83 | K 28 | −0.0007 0.0200 −0.0000 | 0.31 | 1.792 | 10 |
| 84 | K 28 | −0.0026 −0.0041 0.0194 | 0.22 | 2.010 | 10 |
| 85 | K 29 | 0.0200 −0.0001 0.0001 | 0.35 | 1.622 | 10 |
| 86 | K 29 | −0.0007 0.0200 −0.0000 | 0.21 | 1.876 | 11 |
| 87 | K 29 | −0.0026 −0.0041 0.0194 | 0.56 | 2.797 | 10 |
| 88 | K 30 | 0.0200 −0.0001 0.0001 | 0.33 | 1.593 | 11 |
| 89 | K 30 | −0.0007 0.0200 −0.0000 | 0.32 | 1.701 | 10 |
| 90 | K 30 | −0.0026 −0.0041 0.0194 | 0.59 | 1.981 | 10 |
| 91 | K 31 | 0.0200 −0.0001 0.0001 | 0.01 | 1.173 | 11 |
| 92 | K 31 | −0.0007 0.0200 −0.0000 | 0.33 | 1.721 | 11 |
| 93 | K 31 | −0.0026 −0.0041 0.0194 | 0.08 | 1.703 | 11 |
| 94 | Cs 32 | 0.0200 −0.0001 0.0001 | 0.36 | 1.759 | 12 |
| 95 | Cs 32 | −0.0007 0.0200 −0.0000 | 0.34 | 1.668 | 11 |
| 96 | Cs 32 | −0.0026 −0.0041 0.0194 | 0.35 | 1.689 | 11 |
| 97 | Cs 33 | 0.0200 −0.0001 0.0001 | 0.39 | 1.983 | 11 |
| 98 | Cs 33 | −0.0007 0.0200 −0.0000 | 0.27 | 1.633 | 10 |
| 99 | Cs 33 | −0.0026 −0.0041 0.0194 | 0.34 | 1.748 | 11 |
| 100 | Cs 34 | 0.0200 −0.0001 0.0001 | 0.84 | 2.023 | 12 |
| 101 | Cs 34 | −0.0007 0.0200 −0.0000 | 0.70 | 2.376 | 12 |
| 102 | Cs 34 | −0.0026 −0.0041 0.0194 | 1.04 | 2.804 | 10 |
| 103 | Au 35 | 0.0200 −0.0001 0.0001 | 2.03 | 9.781 | 10 |
| 104 | Au 35 | −0.0007 0.0200 −0.0000 | 3.19 | 12.711 | 11 |
| 105 | Au 35 | −0.0026 −0.0041 0.0194 | 0.76 | 4.782 | 10 |
| 106 | Au 36 | 0.0200 −0.0001 0.0001 | 1.75 | 9.302 | 12 |
| 107 | Au 36 | −0.0007 0.0200 −0.0000 | 2.38 | 13.284 | 10 |
| 108 | Au 36 | −0.0026 −0.0041 0.0194 | 1.27 | 5.617 | 11 |
| 109 | Hg 37 | 0.0200 −0.0001 0.0001 | 2.71 | 11.890 | 11 |
| 110 | Hg 37 | −0.0007 0.0200 −0.0000 | 0.42 | 5.938 | 10 |
| 111 | Hg 37 | −0.0026 −0.0041 0.0194 | 0.61 | 4.772 | 12 |
| 112 | Hg 38 | 0.0200 −0.0001 0.0001 | 2.70 | 14.802 | 12 |
| 113 | Hg 38 | −0.0007 0.0200 −0.0000 | 0.54 | 2.018 | 11 |
| 114 | Hg 38 | −0.0026 −0.0041 0.0194 | 1.13 | 5.005 | 12 |
| 115 | Hg 39 | 0.0200 −0.0001 0.0001 | 3.43 | 16.956 | 10 |
| 116 | Hg 39 | −0.0007 0.0200 −0.0000 | 0.08 | 1.984 | 11 |
| 117 | Hg 39 | −0.0026 −0.0041 0.0194 | 0.85 | 4.877 | 10 |
| 118 | Hg 40 | 0.0200 −0.0001 0.0001 | 3.10 | 15.012 | 10 |
| 119 | Hg 40 | −0.0007 0.0200 −0.0000 | 0.79 | 1.715 | 10 |
| 120 | Hg 40 | −0.0026 −0.0041 0.0194 | 0.68 | 4.402 | 12 |
| 121 | Hg 41 | 0.0200 −0.0001 0.0001 | 4.65 | 22.270 | 12 |
| 122 | Hg 41 | −0.0007 0.0200 −0.0000 | 0.34 | 2.154 | 10 |
| 123 | Hg 41 | −0.0026 −0.0041 0.0194 | −0.03 | 1.407 | 12 |
| 124 | Hg 42 | 0.0200 −0.0001 0.0001 | 2.30 | 11.966 | 9 |
| 125 | Hg 42 | −0.0007 0.0200 −0.0000 | 1.11 | 4.458 | 12 |
| 126 | Hg 42 | −0.0026 −0.0041 0.0194 | 1.09 | 5.670 | 10 |
| 127 | Hg 43 | 0.0200 −0.0001 0.0001 | 2.45 | 13.012 | 11 |
| 128 | Hg 43 | −0.0007 0.0200 −0.0000 | 0.25 | 2.556 | 10 |
| 129 | Hg 43 | −0.0026 −0.0041 0.0194 | 1.43 | 5.898 | 12 |
| 130 | Hg 44 | 0.0200 −0.0001 0.0001 | 2.48 | 13.146 | 10 |
| 131 | Hg 44 | −0.0007 0.0200 −0.0000 | 0.22 | 2.107 | 10 |
| 132 | Hg 44 | −0.0026 −0.0041 0.0194 | 0.99 | 5.330 | 11 |
| 133 | Hg 45 | 0.0200 −0.0001 0.0001 | 2.96 | 14.345 | 11 |
| 134 | Hg 45 | −0.0007 0.0200 −0.0000 | 0.80 | 2.109 | 11 |
| 135 | Hg 45 | −0.0026 −0.0041 0.0194 | 1.09 | 5.226 | 11 |
| 136 | Cl 1 | −0.0200 0.0001 −0.0001 | −0.09 | 1.988 | 10 |
| 137 | Cl 1 | 0.0007 −0.0200 0.0000 | 0.35 | 3.186 | 10 |
| 138 | Cl 1 | 0.0026 0.0041 −0.0194 | 0.69 | 2.399 | 11 |
| 139 | Cl 2 | −0.0200 0.0001 −0.0001 | 0.43 | 1.761 | 10 |
| 140 | Cl 2 | 0.0007 −0.0200 0.0000 | 0.63 | 2.763 | 11 |
| 141 | Cl 2 | 0.0026 0.0041 −0.0194 | 0.45 | 3.201 | 10 |
| 142 | Cl 3 | −0.0200 0.0001 −0.0001 | 0.83 | 5.181 | 11 |
| 143 | Cl 3 | 0.0007 −0.0200 0.0000 | 1.57 | 7.853 | 11 |
| 144 | Cl 3 | 0.0026 0.0041 −0.0194 | 0.29 | 3.176 | 10 |
| 145 | Cl 4 | −0.0200 0.0001 −0.0001 | 1.91 | 6.575 | 10 |
| 146 | Cl 4 | 0.0007 −0.0200 0.0000 | −0.14 | 1.456 | 10 |
| 147 | Cl 4 | 0.0026 0.0041 −0.0194 | 1.16 | 3.867 | 11 |
| 148 | Cl 5 | −0.0200 0.0001 −0.0001 | 1.92 | 8.211 | 12 |
| 149 | Cl 5 | 0.0007 −0.0200 0.0000 | −0.39 | 0.807 | 11 |
| 150 | Cl 5 | 0.0026 0.0041 −0.0194 | 0.92 | 3.268 | 10 |
| 151 | Cl 6 | −0.0200 0.0001 −0.0001 | 0.79 | 5.214 | 10 |
| 152 | Cl 6 | 0.0007 −0.0200 0.0000 | 1.88 | 7.321 | 10 |
| 153 | Cl 6 | 0.0026 0.0041 −0.0194 | −0.05 | 2.795 | 10 |
| 154 | Cl 7 | −0.0200 0.0001 −0.0001 | 0.88 | 7.493 | 10 |
| 155 | Cl 7 | 0.0007 −0.0200 0.0000 | 0.90 | 1.716 | 12 |
| 156 | Cl 7 | 0.0026 0.0041 −0.0194 | 0.60 | 3.917 | 12 |
| 157 | Cl 8 | −0.0200 0.0001 −0.0001 | 1.13 | 6.508 | 11 |
| 158 | Cl 8 | 0.0007 −0.0200 0.0000 | −0.10 | 3.405 | 10 |
| 159 | Cl 8 | 0.0026 0.0041 −0.0194 | 0.43 | 3.854 | 10 |
| 160 | Cl 9 | −0.0200 0.0001 −0.0001 | 1.22 | 6.884 | 10 |
| 161 | Cl 9 | 0.0007 −0.0200 0.0000 | 0.17 | 2.272 | 11 |
| 162 | Cl 9 | 0.0026 0.0041 −0.0194 | 0.50 | 3.963 | 10 |
| 163 | Cl 10 | −0.0200 0.0001 −0.0001 | 1.50 | 7.227 | 10 |
| 164 | Cl 10 | 0.0007 −0.0200 0.0000 | 0.57 | 3.330 | 10 |
| 165 | Cl 10 | 0.0026 0.0041 −0.0194 | 0.90 | 3.576 | 12 |
| 166 | Cl 11 | −0.0200 0.0001 −0.0001 | 1.70 | 6.791 | 10 |
| 167 | Cl 11 | 0.0007 −0.0200 0.0000 | 0.97 | 2.412 | 10 |
| 168 | Cl 11 | 0.0026 0.0041 −0.0194 | 0.94 | 3.851 | 12 |
| 169 | Cl 12 | −0.0200 0.0001 −0.0001 | 0.96 | 1.995 | 10 |
| 170 | Cl 12 | 0.0007 −0.0200 0.0000 | 0.76 | 2.503 | 12 |
| 171 | Cl 12 | 0.0026 0.0041 −0.0194 | 0.12 | 2.587 | 10 |
| 172 | Cl 13 | −0.0200 0.0001 −0.0001 | 1.54 | 7.697 | 10 |
| 173 | Cl 13 | 0.0007 −0.0200 0.0000 | −0.15 | 2.128 | 12 |
| 174 | Cl 13 | 0.0026 0.0041 −0.0194 | 0.99 | 2.525 | 10 |
| 175 | Cl 14 | −0.0200 0.0001 −0.0001 | 3.79 | 11.008 | 10 |
| 176 | Cl 14 | 0.0007 −0.0200 0.0000 | 0.91 | 2.695 | 12 |
| 177 | Cl 14 | 0.0026 0.0041 −0.0194 | 0.23 | 1.046 | 10 |
| 178 | Cl 15 | −0.0200 0.0001 −0.0001 | 2.04 | 7.803 | 10 |
| 179 | Cl 15 | 0.0007 −0.0200 0.0000 | 0.25 | 1.615 | 10 |
| 180 | Cl 15 | 0.0026 0.0041 −0.0194 | 0.66 | 2.190 | 10 |
| 181 | Cl 16 | −0.0200 0.0001 −0.0001 | 0.98 | 11.716 | 11 |
| 182 | Cl 16 | 0.0007 −0.0200 0.0000 | 0.13 | 2.131 | 10 |
| 183 | Cl 16 | 0.0026 0.0041 −0.0194 | 0.10 | 1.271 | 11 |
| 184 | Cl 17 | −0.0200 0.0001 −0.0001 | 0.78 | 8.016 | 10 |
| 185 | Cl 17 | 0.0007 −0.0200 0.0000 | 0.30 | 2.073 | 12 |
| 186 | Cl 17 | 0.0026 0.0041 −0.0194 | 0.64 | 3.151 | 10 |
| 187 | Cl 18 | −0.0200 0.0001 −0.0001 | 0.91 | 7.385 | 10 |
| 188 | Cl 18 | 0.0007 −0.0200 0.0000 | 1.06 | 1.301 | 10 |
| 189 | Cl 18 | 0.0026 0.0041 −0.0194 | 0.38 | 3.708 | 10 |
| 190 | Cl 19 | −0.0200 0.0001 −0.0001 | 0.66 | 1.459 | 10 |
| 191 | Cl 19 | 0.0007 −0.0200 0.0000 | 0.75 | 2.981 | 10 |
| 192 | Cl 19 | 0.0026 0.0041 −0.0194 | 0.03 | 1.983 | 11 |
| 193 | Cl 20 | −0.0200 0.0001 −0.0001 | 1.47 | 5.363 | 10 |
| 194 | Cl 20 | 0.0007 −0.0200 0.0000 | 1.69 | 6.937 | 11 |
| 195 | Cl 20 | 0.0026 0.0041 −0.0194 | 0.91 | 2.499 | 10 |
| 196 | Cl 21 | −0.0200 0.0001 −0.0001 | 0.06 | 1.871 | 10 |
| 197 | Cl 21 | 0.0007 −0.0200 0.0000 | 0.38 | 2.709 | 11 |
| 198 | Cl 21 | 0.0026 0.0041 −0.0194 | 0.65 | 2.031 | 11 |
| 199 | Cl 22 | −0.0200 0.0001 −0.0001 | 2.46 | 8.590 | 10 |
| 200 | Cl 22 | 0.0007 −0.0200 0.0000 | 0.49 | 2.067 | 11 |
| 201 | Cl 22 | 0.0026 0.0041 −0.0194 | 0.60 | 2.987 | 11 |
| 202 | Cl 23 | −0.0200 0.0001 −0.0001 | 1.87 | 6.840 | 10 |
| 203 | Cl 23 | 0.0007 −0.0200 0.0000 | −0.50 | 1.686 | 10 |
| 204 | Cl 23 | 0.0026 0.0041 −0.0194 | 1.00 | 3.803 | 10 |
| 205 | Cl 24 | −0.0200 0.0001 −0.0001 | 0.98 | 4.696 | 10 |
| 206 | Cl 24 | 0.0007 −0.0200 0.0000 | 1.08 | 7.372 | 10 |
| 207 | Cl 24 | 0.0026 0.0041 −0.0194 | 1.46 | 3.263 | 10 |
| 208 | Cl 25 | −0.0200 0.0001 −0.0001 | 1.20 | 7.195 | 10 |
| 209 | Cl 25 | 0.0007 −0.0200 0.0000 | 0.78 | 1.533 | 10 |
| 210 | Cl 25 | 0.0026 0.0041 −0.0194 | 0.34 | 3.227 | 11 |
| 211 | Cl 26 | −0.0200 0.0001 −0.0001 | 1.44 | 7.720 | 12 |
| 212 | Cl 26 | 0.0007 −0.0200 0.0000 | 0.96 | 2.269 | 11 |
| 213 | Cl 26 | 0.0026 0.0041 −0.0194 | 0.11 | 2.709 | 10 |
| 214 | Cl 27 | −0.0200 0.0001 −0.0001 | 1.39 | 9.164 | 11 |
| 215 | Cl 27 | 0.0007 −0.0200 0.0000 | 0.64 | 2.207 | 10 |
| 216 | Cl 27 | 0.0026 0.0041 −0.0194 | 0.12 | 2.160 | 10 |
| 217 | K 28 | −0.0200 0.0001 −0.0001 | 0.33 | 1.673 | 10 |
| 218 | K 28 | 0.0007 −0.0200 0.0000 | 0.41 | 1.785 | 12 |
| 219 | K 28 | 0.0026 0.0041 −0.0194 | 0.59 | 2.105 | 12 |
| 220 | K 29 | −0.0200 0.0001 −0.0001 | 0.30 | 1.651 | 12 |
| 221 | K 29 | 0.0007 −0.0200 0.0000 | 0.55 | 1.950 | 11 |
| 222 | K 29 | 0.0026 0.0041 −0.0194 | 0.57 | 2.797 | 12 |
| 223 | K 30 | −0.0200 0.0001 −0.0001 | 0.30 | 1.597 | 10 |
| 224 | K 30 | 0.0007 −0.0200 0.0000 | 0.36 | 1.689 | 12 |
| 225 | K 30 | 0.0026 0.0041 −0.0194 | 0.20 | 1.937 | 12 |
| 226 | K 31 | −0.0200 0.0001 −0.0001 | 0.48 | 1.212 | 10 |
| 227 | K 31 | 0.0007 −0.0200 0.0000 | 0.36 | 1.754 | 10 |
| 228 | K 31 | 0.0026 0.0041 −0.0194 | 0.59 | 1.634 | 12 |
| 229 | Cs 32 | −0.0200 0.0001 −0.0001 | 0.35 | 1.756 | 12 |
| 230 | Cs 32 | 0.0007 −0.0200 0.0000 | 0.33 | 1.677 | 10 |
| 231 | Cs 32 | 0.0026 0.0041 −0.0194 | 0.32 | 1.680 | 11 |
| 232 | Cs 33 | −0.0200 0.0001 −0.0001 | 0.40 | 1.984 | 11 |
| 233 | Cs 33 | 0.0007 −0.0200 0.0000 | 0.38 | 1.631 | 11 |
| 234 | Cs 33 | 0.0026 0.0041 −0.0194 | 0.37 | 1.745 | 10 |
| 235 | Cs 34 | −0.0200 0.0001 −0.0001 | −0.03 | 2.015 | 10 |
| 236 | Cs 34 | 0.0007 −0.0200 0.0000 | 0.25 | 2.366 | 10 |
| 237 | Cs 34 | 0.0026 0.0041 −0.0194 | 0.07 | 2.776 | 11 |
| 238 | Au 35 | −0.0200 0.0001 −0.0001 | 1.86 | 9.727 | 10 |
| 239 | Au 35 | 0.0007 −0.0200 0.0000 | 1.93 | 12.836 | 10 |
| 240 | Au 35 | 0.0026 0.0041 −0.0194 | 1.17 | 4.826 | 11 |
| 241 | Au 36 | −0.0200 0.0001 −0.0001 | 1.98 | 9.314 | 11 |
| 242 | Au 36 | 0.0007 −0.0200 0.0000 | 2.94 | 13.315 | 11 |
| 243 | Au 36 | 0.0026 0.0041 −0.0194 | 0.98 | 5.598 | 11 |
| 244 | Hg 37 | −0.0200 0.0001 −0.0001 | 2.08 | 12.077 | 10 |
| 245 | Hg 37 | 0.0007 −0.0200 0.0000 | 1.99 | 6.036 | 11 |
| 246 | Hg 37 | 0.0026 0.0041 −0.0194 | 1.29 | 4.735 | 10 |
| 247 | Hg 38 | −0.0200 0.0001 −0.0001 | 3.29 | 15.090 | 10 |
| 248 | Hg 38 | 0.0007 −0.0200 0.0000 | 0.26 | 1.946 | 10 |
| 249 | Hg 38 | 0.0026 0.0041 −0.0194 | 0.91 | 5.133 | 12 |
| 250 | Hg 39 | −0.0200 0.0001 −0.0001 | 3.36 | 17.019 | 12 |
| 251 | Hg 39 | 0.0007 −0.0200 0.0000 | 0.69 | 1.827 | 12 |
| 252 | Hg 39 | 0.0026 0.0041 −0.0194 | 1.11 | 4.908 | 12 |
| 253 | Hg 40 | −0.0200 0.0001 −0.0001 | 2.87 | 14.943 | 11 |
| 254 | Hg 40 | 0.0007 −0.0200 0.0000 | −0.10 | 1.779 | 11 |
| 255 | Hg 40 | 0.0026 0.0041 −0.0194 | 1.09 | 4.462 | 10 |
| 256 | Hg 41 | −0.0200 0.0001 −0.0001 | 4.24 | 22.149 | 10 |
| 257 | Hg 41 | 0.0007 −0.0200 0.0000 | 0.55 | 2.268 | 11 |
| 258 | Hg 41 | 0.0026 0.0041 −0.0194 | 0.60 | 1.444 | 12 |
| 259 | Hg 42 | −0.0200 0.0001 −0.0001 | 2.51 | 12.089 | 10 |
| 260 | Hg 42 | 0.0007 −0.0200 0.0000 | 0.67 | 4.415 | 10 |
| 261 | Hg 42 | 0.0026 0.0041 −0.0194 | 1.17 | 5.687 | 11 |
| 262 | Hg 43 | −0.0200 0.0001 −0.0001 | 2.72 | 12.865 | 11 |
| 263 | Hg 43 | 0.0007 −0.0200 0.0000 | 0.75 | 2.407 | 12 |
| 264 | Hg 43 | 0.0026 0.0041 −0.0194 | 0.96 | 5.962 | 10 |
| 265 | Hg 44 | −0.0200 0.0001 −0.0001 | 2.72 | 12.926 | 10 |
| 266 | Hg 44 | 0.0007 −0.0200 0.0000 | 0.59 | 1.924 | 11 |
| 267 | Hg 44 | 0.0026 0.0041 −0.0194 | 1.14 | 5.303 | 11 |
| 268 | Hg 45 | −0.0200 0.0001 −0.0001 | 2.82 | 14.551 | 10 |
| 269 | Hg 45 | 0.0007 −0.0200 0.0000 | 0.08 | 2.246 | 11 |
| 270 | Hg 45 | 0.0026 0.0041 −0.0194 | 1.00 | 5.164 | 11 |

## The run that the report quotes

```
DAV:   6    -0.859980523213E+03    0.16495E-03   -0.10459E-03   960   0.261E-01    0.997E-02
DAV:   7    -0.859980528102E+03   -0.48884E-05   -0.29201E-04   936   0.595E-02    0.810E-02
DAV:   8    -0.859980536607E+03   -0.85053E-05   -0.63501E-05   952   0.594E-02    0.171E-02
DAV:   9    -0.859980539837E+03   -0.32297E-05   -0.24933E-05   760   0.180E-02    0.117E-02
DAV:  10    -0.859980537500E+03    0.23367E-05   -0.12980E-06   408   0.927E-03    0.715E-03
DAV:  11    -0.859980535774E+03    0.17257E-05   -0.19149E-06   400   0.725E-03    0.598E-03
DAV:  12    -0.859980535943E+03   -0.16863E-06   -0.11577E-06   384   0.819E-03
   1 F= -.85998054E+03 E0= -.85998054E+03  d E =-.653470E-55
```

```
  FREE ENERGIE OF THE ION-ELECTRON SYSTEM (eV)
  ---------------------------------------------------
  free  energy   TOTEN  =      -859.98053594 eV

  energy  without entropy=     -859.98053594  energy(sigma->0) =     -859.98053594
 POSITION                                       TOTAL-FORCE (eV/Angst)
 -----------------------------------------------------------------------------------
      7.24173      5.29601      7.53443        -0.022253     -0.014343      0.002876
      3.14951      0.41188      0.89985         0.003965      0.003981     -0.008354
      1.28233      2.64009      4.63129        -0.010464      0.000776     -0.018633
      5.87404      2.17629      5.74357         0.030035     -0.020016      0.020667
      8.55253      8.55879      1.92592         0.012419     -0.027983      0.011291
      5.90027     -1.37924     11.65532        -0.011373      0.022423     -0.029462
      3.61958     -0.50317      4.42425        -0.031133      0.026816     -0.006387
      5.71692      2.51097     13.24018        -0.007896     -0.039389     -0.027261
      1.50722      6.52263      6.55538        -0.009109     -0.013717     -0.018810
      2.61641      0.33049     10.60845        -0.000067     -0.004653      0.007791
      7.56340      4.67436      3.75290         0.017141      0.025171      0.018109
      6.06186      1.61475      9.45070         0.030310      0.014048     -0.014262
      3.61568      4.22673      8.52126        -0.001227     -0.030898      0.018255
      4.38096      7.58925      8.09230         0.287118      0.067613      0.054593
      0.58658      3.10318      0.22794         0.022744     -0.001943      0.013285
     -0.07424     -0.76740      8.98357         0.158875      0.027794      0.027307
      4.57566      3.25106      2.71435        -0.039978     -0.006529     -0.005302
     -1.73730      4.81340     11.10819        -0.025243      0.039360     -0.014331
      1.91299      5.85034      2.75028         0.018382      0.007801     -0.013887
      2.70369      4.39300     12.10247         0.018858      0.013515      0.027326
      2.21514      0.97830     14.24606        -0.016081     -0.008484      0.007394
     -0.49671      3.62818     14.21333         0.035501      0.003464      0.005273
      0.71958     -2.03315     12.36633         0.021767     -0.040198      0.003808
      7.76638     -0.98254      5.46764         0.001559     -0.021029      0.038237
      4.61676     -1.83146     15.06796        -0.010409      0.023509     -0.012182
      0.36229      2.78203      8.55725        -0.003656      0.023441     -0.016135
      5.47154      6.98662      1.58995        -0.020299      0.008405     -0.015897
      6.11246      0.50091      2.96206        -0.000904      0.002395      0.012378
      6.96169      4.38584      0.79429        -0.000881      0.009352      0.001748
     -2.04953      6.32832     14.02040        -0.000899      0.000675     -0.010901
      0.91924      5.70354      9.59376         0.016754     -0.002654      0.014161
     -0.52112      1.26294     11.80063        -0.001456      0.002584      0.001774
      4.56252      5.59434      5.21298        -0.000157      0.004912      0.005872
      2.99984      1.06973      7.33396        -0.015374     -0.015060     -0.029603
      4.13122      6.16335     11.82449        -0.002873     -0.030444      0.003230
     -0.07724      0.85307      5.06033         0.006454      0.015168     -0.005087
      4.21198      1.42671     11.85547        -0.015293      0.037756      0.022229
      1.36796      8.62039      3.07364         0.016107     -0.005883     -0.004518
      3.47709      6.85747      0.38831        -0.002328      0.015980      0.010050
      2.55181      3.30217      1.50226        -0.004423     -0.022153      0.005347
      6.93580     -1.23125      8.53927        -0.454684     -0.086385     -0.071332
     -0.04041      5.62509      5.08539         0.005982     -0.011035     -0.000301
      7.65924      2.50362      7.25034         0.004348      0.013380     -0.008448
      2.59273     -1.78250     13.79321         0.008411      0.010448      0.007084
      5.60311      4.46629      9.76003        -0.008271     -0.017969     -0.008993
 -----------------------------------------------------------------------------------
    total drift:                               -0.005756     -0.003514     -0.007145
```

## Frequencies at the wave vectors that the supercell holds, in THz
